# Searches of neighbouring compositions: Sn5PbCO4

DFT here is VASP in r²SCAN+rVV10. “The potential” is a learned interatomic potential.

Sn9PbCO8, as DFT relaxed it:
P1; a 5.295, b 7.043, c 11.343, α 97.6, β 91.3, γ 109.4
Sn 0.304 0.751 0.807
Sn 0.288 0.678 0.128
Sn 0.049 0.197 0.689
Sn 0.906 0.959 0.987
Sn 0.650 0.401 0.882
Sn 0.907 0.910 0.300
Sn 0.560 0.245 0.237
Sn 0.672 0.522 0.586
Sn 0.140 0.455 0.404
Pb 0.366 0.921 0.458
C 0.526 0.934 0.265
O 0.738 0.339 0.430
O 0.751 0.334 0.700
O 0.256 0.348 0.551
O 0.163 0.212 0.291
O 0.981 0.818 0.128
O 0.486 0.821 0.981
O 0.314 0.452 0.804
O 0.922 0.696 0.876
Sn has 3 C/O at 2.03–2.28 Å; Pb has 1 C at 2.37 Å.

The relaxation of Sn9PbCO8 on the coarser k-mesh, printed by the script:
step   energy/eV  volume/Å³  force/(eV/Å)  pressure/GPa  cycles
   1  -349.35965    391.196        0.2741         1.214      33
   2  -349.35395    399.067        0.2894         0.948      14
   3  -349.38639    395.315        0.0644         -0.04      16
   4  -349.38422    394.106        0.0827        -0.116      13
   5  -349.38859    393.413        0.0245         0.061      13
   6  -349.38915    394.863        0.0235          0.02      16
   7  -349.38942    394.467        0.0094         0.027      14

VASP's OSZICAR for Sn9PbCO8, on the final 5×4×2 k-mesh:
       N       E                     dE             d eps       ncg     rms          rms(c)
DAV:   1    -0.349358653428E+03   -0.34936E+03   -0.46791E+00  8888   0.315E+01    0.267E+00
DAV:   2    -0.349344068094E+03    0.14585E-01   -0.82022E-01 10560   0.163E+01    0.127E+00
DAV:   3    -0.349383857565E+03   -0.39789E-01   -0.32541E-01 10648   0.498E+00    0.103E+00
DAV:   4    -0.349387313929E+03   -0.34564E-02   -0.31306E-02 10624   0.246E+00    0.102E+00
DAV:   5    -0.349392047008E+03   -0.47331E-02   -0.12274E-02 10432   0.118E+00    0.478E-01
DAV:   6    -0.349391801892E+03    0.24512E-03   -0.12394E-02 10648   0.149E+00    0.204E-01
DAV:   7    -0.349391838320E+03   -0.36428E-04   -0.29911E-03 10640   0.719E-01    0.162E-01
DAV:   8    -0.349391784990E+03    0.53329E-04   -0.37935E-04  9888   0.254E-01    0.993E-02
DAV:   9    -0.349391551192E+03    0.23380E-03   -0.39713E-04  9304   0.267E-01    0.217E-02
DAV:  10    -0.349391450852E+03    0.10034E-03   -0.89126E-05  8120   0.147E-01    0.114E-02
DAV:  11    -0.349391435153E+03    0.15699E-04   -0.68733E-06  4552   0.558E-02    0.639E-03
DAV:  12    -0.349391387101E+03    0.48052E-04   -0.11525E-05  4664   0.601E-02    0.816E-03
DAV:  13    -0.349391383132E+03    0.39683E-05   -0.45552E-06  4288   0.577E-02
   1 F= -.34939138E+03 E0= -.34939138E+03  d E =-.158200E-74

Sn4Pb2CO4, as DFT relaxed it:
P1; a 7.030, b 10.546, c 13.454, α 77.3, β 82.4, γ 71.7
Sn 0.962 0.347 0.362
Sn 0.459 0.796 0.597
Sn 0.973 0.391 0.052
Sn 0.908 0.170 0.924
Sn 0.274 0.954 0.830
Sn 0.793 0.741 0.353
Sn 0.685 0.247 0.604
Sn 0.640 0.679 0.906
Sn 0.454 0.361 0.354
Sn 0.922 0.814 0.576
Sn 0.502 0.382 0.056
Sn 0.381 0.177 0.924
Sn 0.277 0.786 0.364
Sn 0.226 0.223 0.602
Sn 0.225 0.895 0.061
Sn 0.602 0.617 0.133
Pb 0.335 0.127 0.165
Pb 0.713 0.899 0.059
Pb 0.528 0.442 0.820
Pb 0.141 0.602 0.153
Pb 0.743 0.964 0.814
Pb 0.853 0.112 0.168
Pb 0.143 0.679 0.908
Pb 0.011 0.453 0.811
C 0.093 0.052 0.483
C 0.815 0.509 0.550
C 0.584 0.058 0.450
C 0.363 0.549 0.542
O 0.525 0.797 0.442
O 0.032 0.111 0.561
O 0.094 0.114 0.393
O 0.764 0.980 0.455
O 0.701 0.297 0.448
O 0.759 0.603 0.601
O 0.827 0.532 0.451
O 0.865 0.383 0.598
O 0.008 0.739 0.444
O 0.464 0.055 0.533
O 0.526 0.135 0.366
O 0.155 0.919 0.503
O 0.205 0.331 0.454
O 0.291 0.653 0.588
O 0.387 0.566 0.445
O 0.408 0.430 0.597
Sn has 0 to 4 O at 2.04–2.49 Å; Pb has 0 to 6 C/O at 3.21–4.02 Å; C–O contacts of 1.24–1.32 Å.
Such a cell may have separated into a metal and a compound, so its energy needn't be one phase's.

The relaxation of Sn4Pb2CO4 on the coarser k-mesh, printed by the script:
step    energy/eV  volume/Å³  force/(eV/Å)  pressure/GPa  cycles
   1  -1000.72488     909.58        0.3197         1.007      19
   2  -1000.72754    927.175         0.338          0.48      17
   3  -1000.79478    925.653        0.1705         0.109      15
   4  -1000.78614     914.53        0.3192         0.022      14
   5  -1000.82037    918.091        0.0969         0.009      15
   6  -1000.81853    919.032        0.1368        -0.095      17
   7  -1000.82682    920.158        0.0529         0.001      14
   8  -1000.82741    920.846        0.0632        -0.066      16
   9  -1000.82848    920.168        0.0284         0.005      15
  10  -1000.71076    920.168        0.1255        -0.017      13
  11  -1000.68027     904.17        0.1474         0.459      14
  12  -1000.73704    919.885        0.1124         0.008      13
  13  -1000.74098    922.148        0.1004        -0.053      17
  14  -1000.74421    922.031        0.0207        -0.071      15

VASP's OSZICAR for Sn4Pb2CO4, on the final 5×4×3 k-mesh:
       N       E                     dE             d eps       ncg     rms          rms(c)
DAV:   1    -0.100058034960E+04   -0.10006E+04   -0.97493E+00 30768   0.282E+01    0.250E+00
DAV:   2    -0.100069114700E+04   -0.11080E+00   -0.14996E+00 34848   0.137E+01    0.175E+00
DAV:   3    -0.100073516145E+04   -0.44014E-01   -0.34661E-01 33648   0.572E+00    0.932E-01
DAV:   4    -0.100075833981E+04   -0.23178E-01   -0.13004E-01 34380   0.287E+00    0.369E-01
DAV:   5    -0.100075879316E+04   -0.45335E-03   -0.23133E-02 34692   0.191E+00    0.193E-01
DAV:   6    -0.100075833923E+04    0.45393E-03   -0.92078E-03 34272   0.725E-01    0.739E-02
DAV:   7    -0.100075818154E+04    0.15769E-03   -0.14653E-03 34152   0.388E-01    0.593E-02
DAV:   8    -0.100075776178E+04    0.41976E-03   -0.60364E-04 29232   0.174E-01    0.260E-02
DAV:   9    -0.100075775796E+04    0.38220E-05   -0.12324E-04 23532   0.124E-01
   1 F= -.10007578E+04 E0= -.10007443E+04  d E =-.268580E-01

SnO2, as DFT relaxed it:
P42/mnm; a 4.747, b 4.747, c 3.201, α 90.0, β 90.0, γ 90.0
Sn 2a 0.500 0.500 0.500
O 4f 0.194 0.806 0.500
Sn has 6 O at 2.05–2.06 Å.

The relaxation of SnO2 on the coarser k-mesh, printed by the script:
step  energy/eV  volume/Å³  force/(eV/Å)  pressure/GPa  cycles
   1  -83.33598     72.544         0.046        -0.988       8
   2  -83.33777      72.13        0.0026         0.104       9

VASP's OSZICAR for SnO2, on the final 7×5×5 k-mesh:
       N       E                     dE             d eps       ncg     rms          rms(c)
DAV:   1    -0.833416128630E+02   -0.83342E+02   -0.18759E+00  4016   0.265E+01    0.229E+00
DAV:   2    -0.833385748461E+02    0.30380E-02   -0.94880E-02  3664   0.938E+00    0.171E+00
DAV:   3    -0.833402067405E+02   -0.16319E-02   -0.10045E-02  3616   0.102E+00    0.632E-01
DAV:   4    -0.833404469213E+02   -0.24018E-03   -0.78759E-04  3856   0.850E-01    0.641E-02
DAV:   5    -0.833404718805E+02   -0.24959E-04   -0.13514E-04  3952   0.106E-01    0.181E-02
DAV:   6    -0.833404690413E+02    0.28392E-05   -0.40194E-06  3328   0.112E-01    0.559E-03
DAV:   7    -0.833404681975E+02    0.84385E-06   -0.52060E-07  2208   0.148E-02
   1 F= -.83340468E+02 E0= -.83340468E+02  d E =-.139607E-38

C, as DFT relaxed it:
R-3m; a 2.455, b 2.455, c 9.983, α 90.0, β 90.0, γ 120.0
C 6c 0.333 0.667 0.833
C–C contacts of 1.42 Å.

The relaxation of C on the coarser k-mesh, printed by the script:
step  energy/eV  volume/Å³  force/(eV/Å)  pressure/GPa  cycles
   1  -19.74072     18.795        0.0111        -0.225       6
   2   -19.7448     18.413        0.0983        -0.179       8
   3  -19.75034     17.425        0.1488         0.029       8
   4  -19.75082     17.332        0.0632        -0.023       6
   5  -19.75098     17.366        0.0048         -0.03       7

VASP's OSZICAR for C, on the final 17×16×10 k-mesh:
       N       E                     dE             d eps       ncg     rms          rms(c)
DAV:   1    -0.197526314751E+02   -0.19753E+02   -0.26505E-01 47522   0.656E+00    0.392E-01
DAV:   2    -0.197511482761E+02    0.14832E-02   -0.40661E-03 69217   0.468E-01    0.231E-01
DAV:   3    -0.197507218018E+02    0.42647E-03   -0.12704E-03 58042   0.246E-01    0.281E-02
DAV:   4    -0.197507253063E+02   -0.35045E-05   -0.35752E-05 62690   0.428E-02    0.120E-02
DAV:   5    -0.197507258165E+02   -0.51013E-06   -0.63658E-07 57149   0.654E-03
   1 F= -.19750726E+02 E0= -.19750697E+02  d E =-.580287E-04

The lowest states of the two searches for Sn2PbCO, in the potential:
group  atoms  Å³/atom  meV/atom
P1        40    22.43       0.0
P1        40    21.75       2.3
P1        40    22.04       2.9
P1        40    22.06       3.5
P1        40    22.12       3.6
P1        40    22.04       3.7
C2/m      10    20.62      73.7
P-1       10    20.52      74.5
Cm        20    20.39      78.7
P1        60    20.17      80.3
P1        60    20.16      85.3
P1        60    20.46      87.5

The lowest of them:
P1; a 8.421, b 8.736, c 13.156, α 84.6, β 72.4, γ 76.6
Sn 0.657 0.615 0.518
Sn 0.856 0.348 0.777
Sn 0.051 0.300 0.030
Sn 0.730 0.668 0.871
Sn 0.819 0.837 0.222
Sn 0.917 0.239 0.494
Sn 0.668 0.441 0.303
Sn 0.522 0.209 0.570
Sn 0.287 0.773 0.413
Sn 0.208 0.232 0.808
Sn 0.470 0.453 0.776
Sn 0.515 0.331 0.079
Sn 0.341 0.820 0.187
Sn 0.418 0.151 0.345
Sn 0.141 0.484 0.295
Sn 0.177 0.430 0.549
Pb 0.952 0.641 0.026
Pb 0.351 0.645 0.003
Pb 0.971 0.969 0.876
Pb 0.815 0.885 0.665
Pb 0.399 0.865 0.774
Pb 0.127 0.644 0.745
Pb 0.597 0.106 0.857
Pb 0.194 0.980 0.608
C 0.980 0.007 0.151
C 0.221 0.138 0.104
C 0.144 0.007 0.150
C 0.388 0.136 0.098
C 0.490 0.000 0.137
C 0.720 0.142 0.105
C 0.650 0.004 0.143
C 0.884 0.141 0.105
O 0.566 0.264 0.405
O 0.507 0.611 0.415
O 0.559 0.425 0.609
O 0.824 0.440 0.411
O 0.158 0.297 0.417
O 0.150 0.598 0.428
O 0.930 0.388 0.608
O 0.407 0.357 0.248
Sn has 0 to 3 C/O at 2.06–2.25 Å; Pb has 0 to 4 C at 3.13–3.71 Å; C–C contacts of 1.37–1.45 Å.
Such a cell may have separated into a metal and a compound, so its energy needn't be one phase's.

The lowest states of the two searches for Sn3PbCO2, in the potential:
group  atoms  Å³/atom  meV/atom
P1        56    20.83       0.0
P1        56    20.78       0.9
P1        56    20.80       1.0
P1        56    20.81       1.4
P1        56    20.71       1.4
P1        56    20.65       2.3
P-1       28    24.74      11.3
P1        28    24.68      12.7
P1        28    24.67      12.7
P1        28    24.67      12.8
P1        28    24.67      12.9
P1        28    24.69      12.9

The lowest of them:
P1; a 6.792, b 11.552, c 15.061, α 88.6, β 89.9, γ 80.8
Sn 0.051 0.145 0.813
Sn 0.289 0.216 0.014
Sn 0.358 0.749 0.798
Sn 0.417 0.633 0.629
Sn 0.490 0.481 0.237
Sn 0.245 0.362 0.670
Sn 0.121 0.774 0.438
Sn 0.330 0.146 0.580
Sn 0.493 0.506 0.858
Sn 0.256 0.334 0.336
Sn 0.223 0.460 0.002
Sn 0.109 0.035 0.185
Sn 0.555 0.140 0.816
Sn 0.788 0.218 0.018
Sn 0.925 0.743 0.802
Sn 0.921 0.634 0.630
Sn 0.013 0.504 0.179
Sn 0.746 0.362 0.666
Sn 0.620 0.777 0.439
Sn 0.763 0.143 0.578
Sn 0.919 0.501 0.862
Sn 0.818 0.345 0.337
Sn 0.678 0.454 0.067
Sn 0.604 0.040 0.188
Pb 0.419 0.744 0.220
Pb 0.839 0.092 0.389
Pb 0.158 0.739 0.036
Pb 0.097 0.972 0.671
Pb 0.911 0.755 0.220
Pb 0.337 0.081 0.392
Pb 0.669 0.732 0.031
Pb 0.608 0.929 0.704
C 0.061 0.132 0.958
C 0.197 0.527 0.586
C 0.068 0.005 0.978
C 0.213 0.506 0.491
C 0.565 0.128 0.961
C 0.697 0.531 0.588
C 0.570 0.002 0.983
C 0.721 0.511 0.493
O 0.375 0.756 0.523
O 0.281 0.401 0.467
O 0.481 0.423 0.731
O 0.166 0.585 0.430
O 0.279 0.249 0.801
O 0.139 0.961 0.055
O 0.507 0.936 0.930
O 0.324 0.142 0.140
O 0.877 0.757 0.524
O 0.800 0.407 0.470
O 0.979 0.418 0.735
O 0.671 0.589 0.432
O 0.771 0.249 0.801
O 0.638 0.960 0.061
O 0.006 0.941 0.924
O 0.831 0.136 0.142
Sn has 0 to 4 C/O at 2.07–3.88 Å; Pb has 0 or 3 C/O at 2.58–3.15 Å; C–C contacts of 1.45–1.48 Å; C–O contacts of 1.24–1.31 Å.
Such a cell may have separated into a metal and a compound, so its energy needn't be one phase's.

The lowest states of the two searches for Sn9PbCO8, in the potential:
group  atoms  Å³/atom  meV/atom
P1        19    20.59       0.0
P1        38    20.21       4.0
P1        38    20.64       5.4
P1        38    20.62       5.7
P1        38    20.26       5.9
P1        38    20.61       6.2
P1        38    20.02      12.3
P1        38    19.95      12.5
P1        38    20.07      12.6
P1        38    20.17      12.6
P1        38    19.99      14.8
P1        38    21.05      15.1

The lowest of them:
P1; a 5.264, b 7.035, c 11.293, α 97.7, β 91.7, γ 108.8
Sn 0.300 0.748 0.808
Sn 0.291 0.676 0.129
Sn 0.054 0.201 0.686
Sn 0.902 0.956 0.988
Sn 0.653 0.400 0.881
Sn 0.912 0.913 0.301
Sn 0.557 0.241 0.236
Sn 0.674 0.525 0.585
Sn 0.138 0.456 0.401
Pb 0.364 0.911 0.458
C 0.526 0.932 0.267
O 0.739 0.345 0.427
O 0.751 0.335 0.699
O 0.258 0.359 0.552
O 0.161 0.211 0.291
O 0.982 0.817 0.129
O 0.484 0.821 0.983
O 0.312 0.451 0.805
O 0.919 0.694 0.876
Sn has 3 C/O at 2.02–2.26 Å; Pb has 1 C at 2.34 Å.

The lowest states of the two searches for Sn4Pb2CO4, in the potential:
group  atoms  Å³/atom  meV/atom
P1        44    20.67       0.0
P1        44    20.67       0.1
P1        44    20.66       0.3
P1        44    20.70       0.3
P1        44    20.68       0.3
P1        44    20.68       0.4
P1        44    21.30      23.7
P1        44    21.34      23.8
P1        44    21.34      24.3
P1        44    21.46      24.6
P1        44    21.33      24.6
P1        44    21.34      25.0

The lowest of them:
P1; a 6.954, b 10.557, c 13.405, α 77.3, β 83.2, γ 71.6
Sn 0.956 0.350 0.361
Sn 0.464 0.791 0.597
Sn 0.983 0.386 0.056
Sn 0.895 0.170 0.923
Sn 0.262 0.957 0.829
Sn 0.788 0.740 0.353
Sn 0.687 0.249 0.606
Sn 0.634 0.679 0.909
Sn 0.450 0.363 0.354
Sn 0.919 0.822 0.572
Sn 0.498 0.381 0.059
Sn 0.381 0.173 0.924
Sn 0.272 0.786 0.363
Sn 0.230 0.224 0.600
Sn 0.237 0.888 0.058
Sn 0.608 0.611 0.138
Pb 0.351 0.116 0.162
Pb 0.734 0.888 0.059
Pb 0.523 0.441 0.824
Pb 0.132 0.603 0.152
Pb 0.743 0.958 0.816
Pb 0.862 0.110 0.165
Pb 0.134 0.681 0.909
Pb 0.015 0.446 0.817
C 0.093 0.055 0.481
C 0.814 0.510 0.551
C 0.585 0.064 0.447
C 0.363 0.550 0.543
O 0.522 0.798 0.441
O 0.038 0.111 0.561
O 0.092 0.119 0.392
O 0.765 0.982 0.448
O 0.700 0.299 0.449
O 0.754 0.603 0.602
O 0.825 0.533 0.452
O 0.869 0.383 0.600
O 0.006 0.740 0.444
O 0.475 0.063 0.532
O 0.521 0.142 0.363
O 0.153 0.921 0.500
O 0.202 0.333 0.453
O 0.291 0.654 0.589
O 0.385 0.569 0.446
O 0.409 0.432 0.599
Sn has 0 to 4 O at 2.03–2.48 Å; Pb has 0 to 6 C/O at 3.16–4.04 Å; C–O contacts of 1.24–1.32 Å.
Such a cell may have separated into a metal and a compound, so its energy needn't be one phase's.
